# Excerpts of the DFT runs: Y2Si3Se3F30

Calculated with VASP (r²SCAN+rVV10).

The nominal charges in Y2Si3Se3F30 are Y +3, Si +4, Se +4 and F -1.

VASP, the last line of OSZICAR for every state that had DFT:
polymorph F2, state F2-1, 38 atoms: 1 F= -.30730092E+03 E0= -.30730092E+03  d E =-.104609E-41
    E0 / atoms = -307.30092 / 38 = -8.08687 eV
polymorph F1, state F1-SQS, 38 atoms: 1 F= -.30721222E+03 E0= -.30721222E+03  d E =-.104823E-18
    E0 / atoms = -307.21222 / 38 = -8.08453 eV
polymorph F1, state F1-1, 38 atoms: 1 F= -.30720894E+03 E0= -.30720894E+03  d E =-.393746E-15
    E0 / atoms = -307.20894 / 38 = -8.08445 eV
polymorph S73, state S73, 38 atoms: 1 F= -.30713084E+03 E0= -.30713084E+03  d E =-.620376E-23
    E0 / atoms = -307.13084 / 38 = -8.08239 eV
polymorph F2, state F2-2, 38 atoms: 1 F= -.30712286E+03 E0= -.30712286E+03  d E =-.870140E-44
    E0 / atoms = -307.12286 / 38 = -8.08218 eV
polymorph F3, state F3-1, 38 atoms: 1 F= -.30711402E+03 E0= -.30711402E+03  d E =-.314205E-39
    E0 / atoms = -307.11402 / 38 = -8.08195 eV
polymorph F3, state F3-2, 38 atoms: 1 F= -.30711367E+03 E0= -.30711367E+03  d E =-.103100E-44
    E0 / atoms = -307.11367 / 38 = -8.08194 eV
polymorph S101, state S101, 38 atoms: 1 F= -.30699021E+03 E0= -.30699021E+03  d E =-.139400E-39
    E0 / atoms = -306.99021 / 38 = -8.07869 eV
polymorph S95, state S95, 38 atoms: 1 F= -.30696975E+03 E0= -.30696975E+03  d E =-.133407E-39
    E0 / atoms = -306.96975 / 38 = -8.07815 eV
polymorph S99, state S99, 38 atoms: 1 F= -.30695965E+03 E0= -.30695965E+03  d E =-.627514E-26
    E0 / atoms = -306.95965 / 38 = -8.07789 eV
polymorph S110, state S110, 38 atoms: 1 F= -.30695832E+03 E0= -.30695832E+03  d E =-.385158E-38
    E0 / atoms = -306.95832 / 38 = -8.07785 eV
polymorph F1, state F1-2, 38 atoms: 1 F= -.30691671E+03 E0= -.30691671E+03  d E =-.301623E-37
    E0 / atoms = -306.91671 / 38 = -8.07676 eV
polymorph S843, state S843, 38 atoms: 1 F= -.30657084E+03 E0= -.30657084E+03  d E =-.187886E-14
    E0 / atoms = -306.57084 / 38 = -8.06765 eV
polymorph S597, state S597, 38 atoms: 1 F= -.30656590E+03 E0= -.30656590E+03  d E =-.554581E-32
    E0 / atoms = -306.56590 / 38 = -8.06752 eV
polymorph S838, state S838, 38 atoms: 1 F= -.30632676E+03 E0= -.30632676E+03  d E =-.313150E-15
    E0 / atoms = -306.32676 / 38 = -8.06123 eV
polymorph S827, state S827, 38 atoms: 1 F= -.30628581E+03 E0= -.30628581E+03  d E =-.158790E-37
    E0 / atoms = -306.28581 / 38 = -8.06015 eV
polymorph S995, state S995, 38 atoms: 1 F= -.30622966E+03 E0= -.30622966E+03  d E =-.137446E-30
    E0 / atoms = -306.22966 / 38 = -8.05868 eV
polymorph S987, state S987, 38 atoms: 1 F= -.30620340E+03 E0= -.30620340E+03  d E =-.189140E-36
    E0 / atoms = -306.20340 / 38 = -8.05798 eV
polymorph S1001, state S1001, 38 atoms: 1 F= -.30613764E+03 E0= -.30613764E+03  d E =-.105509E-38
    E0 / atoms = -306.13764 / 38 = -8.05625 eV
polymorph S1065, state S1065, 38 atoms: 1 F= -.30611304E+03 E0= -.30611304E+03  d E =-.939414E-24
    E0 / atoms = -306.11304 / 38 = -8.05561 eV
polymorph S1063, state S1063, 38 atoms: 1 F= -.30610855E+03 E0= -.30610855E+03  d E =-.365780E-35
    E0 / atoms = -306.10855 / 38 = -8.05549 eV
polymorph S1180, state S1180, 38 atoms: 1 F= -.30604240E+03 E0= -.30604240E+03  d E =-.106321E-20
    E0 / atoms = -306.04240 / 38 = -8.05375 eV
polymorph S1395, state S1395, 38 atoms: 1 F= -.30593455E+03 E0= -.30593455E+03  d E =-.779407E-39
    E0 / atoms = -305.93455 / 38 = -8.05091 eV

VASP's OSZICAR for state F2-1:
       N       E                     dE             d eps       ncg     rms          rms(c)
DAV:   1    -0.307443868582E+03   -0.30744E+03   -0.44364E+00  8190   0.135E+01    0.410E+00
DAV:   2    -0.307313628276E+03    0.13024E+00   -0.64468E-01  9690   0.484E+00    0.317E+00
DAV:   3    -0.307306684829E+03    0.69434E-02   -0.61944E-02  9450   0.101E+00    0.176E+00
DAV:   4    -0.307303131711E+03    0.35531E-02   -0.10829E-02  9870   0.740E-01    0.514E-01
DAV:   5    -0.307301155534E+03    0.19762E-02   -0.30115E-03 10215   0.389E-01    0.207E-01
DAV:   6    -0.307301162870E+03   -0.73356E-05   -0.19659E-03  9615   0.205E-01    0.106E-01
DAV:   7    -0.307300942153E+03    0.22072E-03   -0.15809E-04  9960   0.146E-01    0.301E-02
DAV:   8    -0.307300925839E+03    0.16314E-04   -0.19653E-04  9615   0.680E-02    0.238E-02
DAV:   9    -0.307300923613E+03    0.22265E-05   -0.13017E-05  5910   0.616E-02
   1 F= -.30730092E+03 E0= -.30730092E+03  d E =-.911496E-11

VASP's OUTCAR for state F2-1, positions and forces, with the atoms in the order F F F F F F F F F F F F F F F F F F F F F F F F F F F F F F Si Si Si Se Se Se Y Y:
 POSITION                                       TOTAL-FORCE (eV/Angst)
 -----------------------------------------------------------------------------------
      2.73868      5.08396      2.31965         0.001285     -0.000492     -0.003888
      4.39089      0.87473      3.20322        -0.002908      0.002762     -0.009290
      4.84234      2.53599      0.54139        -0.006116      0.001679     -0.010531
      5.05365      4.87760      3.99380         0.004483     -0.002903     -0.007584
      2.75388      7.69617      6.69112        -0.010525      0.007838      0.029299
      2.98848      5.26327      5.15845         0.001486     -0.003291     -0.005331
      5.56630      6.90096      0.75889        -0.003462      0.000545     -0.007090
      6.26579      4.98312      5.95267         0.003186     -0.001421      0.006087
      2.42447      3.62125      8.43240        -0.000963     -0.000036      0.011806
      7.27793      7.92143     11.00214        -0.003970     -0.005636     -0.004155
      0.29407      0.48305      1.96784         0.003195     -0.003415     -0.010605
      7.12972      6.64179      8.21417         0.004017      0.011633      0.005484
      4.85038      9.16712      7.42152         0.000197     -0.004366      0.009026
      7.13755      6.60433      3.82160        -0.001276     -0.003408     -0.005635
      3.23327      7.42654      9.19299         0.001969     -0.002903      0.007890
      5.08678      9.58607      9.84309        -0.002243      0.003777      0.020642
      2.50029      2.97296      0.96156        -0.015966     -0.011275     -0.000318
      1.62679      2.88158      5.61472         0.003409      0.000927      0.003174
      3.94315      4.78814      0.16932        -0.004522      0.007776     -0.016375
      4.21739      4.44023      9.85091         0.003829      0.009237      0.001956
      2.80589      8.13461      4.01823         0.000813      0.001220      0.000033
      4.43250      3.42920      5.75910        -0.000000     -0.003642      0.005688
      4.80292      6.79840      5.43953         0.000800      0.003112      0.004646
      6.22824      2.44127      3.32406         0.001469      0.004020     -0.005489
      2.91400      2.90661      3.51076        -0.001302     -0.000379     -0.008387
      6.84925      8.57993      5.17703        -0.002856      0.000265      0.004582
      6.36076      4.79162      1.81020        -0.000055      0.001030     -0.006087
      0.73295      2.67057     10.93710        -0.002152     -0.001380     -0.010730
      4.22603      5.28563      7.22373        -0.003718     -0.000948      0.014873
      7.65587      9.14006      8.35730         0.009286     -0.021495      0.007861
      4.61470      5.12795      5.61340         0.001458     -0.001102     -0.006855
      7.31675      8.27119      3.56713         0.000504     -0.001265      0.008878
      2.12925      7.70828      8.13325        -0.008367      0.017883     -0.022161
      7.08487      6.19143      0.54254         0.009706      0.008642      0.009350
      3.95195      3.69599      1.49096         0.027245      0.001207      0.011147
      4.05721      3.22973      8.62697        -0.006976     -0.011724     -0.024422
      3.24238      1.51133      5.20435         0.002718     -0.004333     -0.004655
      1.25551      4.34749      3.96974        -0.003679      0.001857      0.007165
 -----------------------------------------------------------------------------------
    total drift:                               -0.007065      0.004087     -0.007604
